# Ordering by a cluster expansion and Monte Carlo: Hf8GaMo4

DFT here is VASP in r²SCAN+rVV10.

## The cells

The lattice of Hf8GaMo4 (F1), in its primitive cell (Å, degrees and fractional coordinates), with the shared sites' fillings Ga 0.111, Hf 0.889
P6_3/mmc; a 8.516, b 8.516, c 8.255, α 90.0, β 90.0, γ 120.0
Ga/Hf 0.093 0.547 0.750
Ga/Hf 0.907 0.453 0.250
Ga/Hf 0.453 0.547 0.750
Ga/Hf 0.547 0.453 0.250
Ga/Hf 0.547 0.093 0.250
Ga/Hf 0.453 0.907 0.750
Ga/Hf 0.797 0.203 0.938
Ga/Hf 0.203 0.797 0.062
Ga/Hf 0.406 0.203 0.938
Ga/Hf 0.203 0.797 0.438
Ga/Hf 0.594 0.797 0.062
Ga/Hf 0.797 0.203 0.562
Ga/Hf 0.203 0.406 0.438
Ga/Hf 0.594 0.797 0.438
Ga/Hf 0.797 0.594 0.562
Ga/Hf 0.406 0.203 0.562
Ga/Hf 0.797 0.594 0.938
Ga/Hf 0.203 0.406 0.062
Mo 0.887 0.113 0.250
Mo 0.113 0.887 0.750
Mo 0.225 0.113 0.250
Mo 0.775 0.887 0.750
Mo 0.887 0.775 0.250
Mo 0.113 0.225 0.750
Mo 0.000 0.000 0.500
Mo 0.000 0.000 0.000

The last line of VASP's OSZICAR on the fine mesh, in eV for the primitive cell
F1-1, 26 atoms: 1 F= -.99869668E+03 E0= -.99864400E+03  d E =-.105369E+00
F1-12, 52 atoms: 1 F= -.19971522E+04 E0= -.19970596E+04  d E =-.185303E+00
F1-5, 52 atoms: 1 F= -.19970973E+04 E0= -.19970005E+04  d E =-.193546E+00
O4, 26 atoms: 1 F= -.99849599E+03 E0= -.99844317E+03  d E =-.105625E+00
F1-27, 52 atoms: 1 F= -.19969113E+04 E0= -.19968077E+04  d E =-.207121E+00
O6, 26 atoms: 1 F= -.99820105E+03 E0= -.99814009E+03  d E =-.121919E+00
O7, 26 atoms: 1 F= -.99771008E+03 E0= -.99765541E+03  d E =-.109337E+00
O8, 26 atoms: 1 F= -.99769171E+03 E0= -.99763971E+03  d E =-.104013E+00
O9, 26 atoms: 1 F= -.99763122E+03 E0= -.99757909E+03  d E =-.104255E+00
O10, 26 atoms: 1 F= -.99748300E+03 E0= -.99743322E+03  d E =-.995598E-01
F1-SQS, 52 atoms: 1 F= -.19946123E+04 E0= -.19945038E+04  d E =-.217147E+00
O12, 26 atoms: 1 F= -.99717693E+03 E0= -.99712542E+03  d E =-.103025E+00
O13, 26 atoms: 1 F= -.99712743E+03 E0= -.99707523E+03  d E =-.104415E+00
O14, 26 atoms: 1 F= -.99705436E+03 E0= -.99700252E+03  d E =-.103672E+00
O15, 26 atoms: 1 F= -.99699327E+03 E0= -.99694262E+03  d E =-.101294E+00
O16, 26 atoms: 1 F= -.99692261E+03 E0= -.99686752E+03  d E =-.110165E+00
O17, 26 atoms: 1 F= -.99687349E+03 E0= -.99682759E+03  d E =-.917934E-01

Orderings in DFT, in meV per atom from the lowest. Those without an earlier name are named O with their rank
| Ordering | Atoms | Space group | Volume (Å³/atom) | Gap in r²SCAN+rVV10 (eV) | DFT | Predicted with it left out |
| --- | --- | --- | --- | --- | --- | --- |
| F1-1 | 26 | Cmcm | 19.59 | 0.000 | 0.00 | −1.70 |
| F1-12 | 52 | C2 | 19.56 | 0.000 | 4.39 | 6.26 |
| F1-5 | 52 | C2 | 19.59 | 0.000 | 5.53 | 6.03 |
| O4 | 26 | Ama2 | 19.58 | 0.000 | 7.72 | 6.61 |
| F1-27 | 52 | P1 | 19.59 | 0.000 | 9.24 | 8.97 |
| O6 | 26 | Amm2 | 19.66 | 0.000 | 19.38 | 17.80 |
| O7 | 26 | Cm | 19.65 | 0.000 | 38.02 | 35.88 |
| O8 | 26 | P1 | 19.66 | 0.000 | 38.63 | 38.03 |
| O9 | 26 | P1 | 19.68 | 0.000 | 40.96 | 41.05 |
| O10 | 26 | Cm | 19.67 | 0.000 | 46.57 | 46.73 |
| F1-SQS | 52 | P1 | 19.71 | 0.000 | 53.54 | 53.08 |
| O12 | 26 | C2 | 19.72 | 0.000 | 58.41 | 61.44 |
| O13 | 26 | Cm | 19.78 | 0.000 | 60.34 | 61.72 |
| O14 | 26 | Cmc2_1 | 19.74 | 0.000 | 63.13 | 64.66 |
| O15 | 26 | C2/m | 19.70 | 0.000 | 65.44 | 61.82 |
| O16 | 26 | Cc | 19.74 | 0.000 | 68.33 | 68.67 |
| O17 | 26 | Amm2 | 19.77 | 0.000 | 69.86 | 71.70 |

## The lowest new orderings as DFT relaxed them

O4: a 8.288, b 8.405, c 8.405, α 119.6, β 90.0, γ 90.0
Hf 0.250 0.106 0.556
Ga 0.750 0.920 0.459
Ga 0.250 0.459 0.920
Hf 0.750 0.556 0.106
Hf 0.750 0.554 0.452
Hf 0.250 0.452 0.554
Hf 0.062 0.796 0.587
Hf 0.936 0.198 0.403
Hf 0.064 0.403 0.198
Hf 0.564 0.198 0.403
Hf 0.938 0.587 0.796
Hf 0.438 0.796 0.587
Hf 0.562 0.206 0.791
Hf 0.562 0.587 0.796
Hf 0.438 0.791 0.206
Hf 0.436 0.403 0.198
Hf 0.062 0.791 0.206
Hf 0.938 0.206 0.791
Mo 0.750 0.889 0.773
Mo 0.250 0.108 0.224
Mo 0.750 0.224 0.108
Mo 0.250 0.773 0.889
Mo 0.750 0.885 0.113
Mo 0.250 0.113 0.885
Mo 0.500 0.995 0.995
Mo 0.000 0.995 0.995
Energy 7.72 meV per atom.

O6: a 8.319, b 8.357, c 8.357, α 61.6, β 90.0, γ 90.0
Ga 0.000 0.531 0.929
Hf 0.500 0.454 0.096
Ga 0.000 0.929 0.531
Hf 0.500 0.096 0.454
Hf 0.500 0.455 0.455
Hf 0.000 0.565 0.565
Hf 0.814 0.592 0.202
Hf 0.690 0.406 0.801
Hf 0.814 0.202 0.592
Hf 0.310 0.406 0.801
Hf 0.690 0.801 0.406
Hf 0.186 0.592 0.202
Hf 0.303 0.788 0.788
Hf 0.310 0.801 0.406
Hf 0.188 0.204 0.204
Hf 0.186 0.202 0.592
Hf 0.812 0.204 0.204
Hf 0.697 0.788 0.788
Mo 0.500 0.775 0.109
Mo 0.000 0.226 0.890
Mo 0.500 0.109 0.775
Mo 0.000 0.890 0.226
Mo 0.500 0.112 0.112
Mo 0.000 0.882 0.882
Mo 0.246 0.997 0.997
Mo 0.754 0.997 0.997
Energy 19.38 meV per atom.

O7: a 8.233, b 8.444, c 8.475, α 119.9, β 89.4, γ 90.0
Hf 0.752 0.457 0.547
Hf 0.245 0.553 0.450
Hf 0.755 0.453 0.906
Ga 0.243 0.543 0.086
Hf 0.245 0.896 0.450
Hf 0.752 0.090 0.547
Ga 0.944 0.807 0.613
Hf 0.063 0.203 0.407
Hf 0.936 0.792 0.213
Hf 0.434 0.207 0.413
Hf 0.066 0.206 0.798
Hf 0.570 0.797 0.593
Hf 0.438 0.594 0.802
Hf 0.438 0.207 0.802
Hf 0.557 0.414 0.206
Hf 0.557 0.792 0.206
Hf 0.936 0.420 0.213
Hf 0.066 0.591 0.798
Mo 0.256 0.890 0.780
Mo 0.750 0.113 0.226
Mo 0.248 0.887 0.115
Mo 0.754 0.114 0.891
Mo 0.248 0.229 0.115
Mo 0.754 0.777 0.891
Mo 0.502 0.003 0.005
Mo 0.003 0.000 0.001
Energy 38.02 meV per atom.

O8: a 8.253, b 8.423, c 8.469, α 119.8, β 90.0, γ 90.3
Ga 0.738 0.546 0.078
Hf 0.252 0.454 0.906
Hf 0.752 0.909 0.452
Hf 0.244 0.094 0.546
Hf 0.243 0.456 0.540
Hf 0.768 0.552 0.434
Hf 0.937 0.592 0.797
Ga 0.071 0.385 0.196
Hf 0.936 0.206 0.409
Hf 0.438 0.422 0.207
Hf 0.065 0.801 0.595
Hf 0.564 0.594 0.795
Hf 0.441 0.798 0.208
Hf 0.442 0.801 0.598
Hf 0.563 0.210 0.798
Hf 0.565 0.213 0.406
Hf 0.936 0.222 0.814
Hf 0.059 0.765 0.201
Mo 0.250 0.776 0.891
Mo 0.748 0.230 0.111
Mo 0.249 0.110 0.224
Mo 0.754 0.892 0.777
Mo 0.250 0.118 0.895
Mo 0.752 0.885 0.110
Mo 0.500 0.003 0.002
Mo 0.998 0.002 0.006
Energy 38.63 meV per atom.

O9: a 8.226, b 8.438, c 8.514, α 120.0, β 89.5, γ 90.4
Hf 0.747 0.551 0.101
Ga 0.244 0.460 0.907
Hf 0.748 0.917 0.460
Hf 0.254 0.101 0.551
Hf 0.255 0.453 0.547
Hf 0.743 0.551 0.450
Hf 0.937 0.589 0.793
Hf 0.074 0.417 0.201
Hf 0.939 0.208 0.402
Ga 0.445 0.387 0.205
Hf 0.062 0.800 0.593
Hf 0.562 0.587 0.794
Hf 0.433 0.776 0.197
Hf 0.434 0.794 0.587
Hf 0.557 0.221 0.807
Hf 0.565 0.203 0.406
Hf 0.940 0.215 0.800
Hf 0.059 0.796 0.200
Mo 0.251 0.775 0.889
Mo 0.756 0.225 0.110
Mo 0.254 0.113 0.222
Mo 0.747 0.890 0.776
Mo 0.253 0.122 0.893
Mo 0.748 0.886 0.110
Mo 0.501 1.000 0.999
Mo 0.006 0.001 0.996
Energy 40.96 meV per atom.

O10: a 8.224, b 8.497, c 8.497, α 59.4, β 90.3, γ 90.3
Hf 0.258 0.552 0.903
Hf 0.744 0.454 0.099
Hf 0.258 0.903 0.552
Hf 0.744 0.099 0.454
Ga 0.749 0.459 0.459
Hf 0.251 0.545 0.545
Hf 0.059 0.587 0.206
Hf 0.941 0.408 0.792
Hf 0.059 0.206 0.587
Hf 0.565 0.416 0.792
Hf 0.941 0.792 0.408
Hf 0.438 0.585 0.208
Ga 0.560 0.809 0.809
Hf 0.565 0.792 0.416
Hf 0.436 0.201 0.201
Hf 0.438 0.208 0.585
Hf 0.064 0.203 0.203
Hf 0.928 0.794 0.794
Mo 0.747 0.773 0.115
Mo 0.252 0.225 0.884
Mo 0.747 0.115 0.773
Mo 0.252 0.884 0.225
Mo 0.749 0.112 0.112
Mo 0.245 0.888 0.888
Mo 0.500 0.998 0.998
Mo 0.995 0.999 0.999
Energy 46.57 meV per atom.

O12: a 8.148, b 8.526, c 8.523, α 120.0, β 89.2, γ 90.0
Hf 0.754 0.914 0.456
Hf 0.241 0.099 0.550
Hf 0.776 0.540 0.090
Hf 0.224 0.451 0.910
Hf 0.246 0.458 0.544
Hf 0.759 0.549 0.450
Hf 0.560 0.208 0.403
Hf 0.440 0.805 0.597
Hf 0.557 0.596 0.797
Hf 0.065 0.792 0.582
Hf 0.436 0.418 0.203
Hf 0.935 0.210 0.418
Hf 0.066 0.796 0.206
Ga 0.067 0.395 0.212
Ga 0.933 0.184 0.788
Hf 0.934 0.590 0.794
Hf 0.564 0.215 0.797
Hf 0.443 0.799 0.203
Mo 0.247 0.116 0.224
Mo 0.753 0.891 0.776
Mo 0.245 0.780 0.889
Mo 0.750 0.226 0.108
Mo 0.250 0.118 0.892
Mo 0.755 0.891 0.111
Mo 0.000 0.007 0.000
Mo 0.500 0.004 0.000
Energy 58.41 meV per atom.

O13: a 8.148, b 8.632, c 8.491, α 120.6, β 90.4, γ 90.0
Hf 0.756 0.455 0.551
Hf 0.243 0.545 0.456
Hf 0.773 0.469 0.938
Hf 0.216 0.556 0.111
Hf 0.243 0.912 0.456
Hf 0.756 0.095 0.551
Hf 0.929 0.776 0.551
Hf 0.066 0.206 0.413
Ga 0.938 0.825 0.200
Hf 0.438 0.206 0.411
Hf 0.064 0.205 0.800
Hf 0.557 0.800 0.599
Hf 0.440 0.593 0.806
Hf 0.440 0.213 0.806
Hf 0.560 0.414 0.213
Hf 0.560 0.799 0.213
Ga 0.938 0.375 0.200
Hf 0.064 0.595 0.800
Mo 0.245 0.888 0.776
Mo 0.754 0.112 0.224
Mo 0.254 0.889 0.113
Mo 0.755 0.113 0.890
Mo 0.254 0.224 0.113
Mo 0.755 0.778 0.890
Mo 0.506 0.001 0.002
Mo 0.006 1.000 0.999
Energy 60.34 meV per atom.

O14: a 8.149, b 8.497, c 8.543, α 60.2, β 90.0, γ 90.0
Hf 0.746 0.095 0.454
Hf 0.247 0.906 0.546
Hf 0.751 0.457 0.087
Hf 0.251 0.543 0.913
Hf 0.246 0.548 0.546
Hf 0.747 0.452 0.454
Ga 0.940 0.808 0.384
Hf 0.070 0.207 0.587
Hf 0.935 0.418 0.783
Ga 0.440 0.192 0.616
Hf 0.060 0.593 0.206
Hf 0.570 0.793 0.413
Hf 0.435 0.201 0.217
Hf 0.435 0.582 0.217
Hf 0.560 0.799 0.794
Hf 0.560 0.407 0.794
Hf 0.935 0.799 0.783
Hf 0.060 0.201 0.206
Mo 0.256 0.888 0.224
Mo 0.756 0.112 0.776
Mo 0.250 0.223 0.888
Mo 0.750 0.777 0.112
Mo 0.250 0.889 0.888
Mo 0.750 0.111 0.112
Mo 0.507 0.000 0.999
Mo 0.007 0.999 0.001
Energy 63.13 meV per atom.

O15: a 8.185, b 8.409, c 8.547, α 119.5, β 90.5, γ 90.0
Hf 0.239 0.457 0.914
Hf 0.761 0.543 0.086
Hf 0.243 0.096 0.547
Hf 0.757 0.904 0.453
Hf 0.757 0.548 0.453
Hf 0.243 0.452 0.547
Hf 0.442 0.406 0.203
Hf 0.558 0.594 0.797
Hf 0.432 0.794 0.588
Hf 0.933 0.582 0.783
Hf 0.568 0.206 0.412
Hf 0.067 0.418 0.217
Hf 0.933 0.201 0.783
Ga 0.943 0.194 0.388
Hf 0.067 0.799 0.217
Ga 0.057 0.806 0.612
Hf 0.442 0.797 0.203
Hf 0.558 0.203 0.797
Mo 0.755 0.223 0.113
Mo 0.245 0.777 0.887
Mo 0.746 0.888 0.776
Mo 0.254 0.112 0.224
Mo 0.755 0.889 0.113
Mo 0.245 0.111 0.887
Mo 0.000 0.000 0.000
Mo 0.500 0.000 0.000
Energy 65.44 meV per atom.

O16: a 8.161, b 8.519, c 8.519, α 120.0, β 90.3, γ 90.3
Hf 0.245 0.549 0.452
Hf 0.745 0.452 0.549
Hf 0.253 0.921 0.460
Hf 0.745 0.100 0.549
Hf 0.753 0.460 0.921
Hf 0.245 0.549 0.100
Hf 0.058 0.597 0.800
Ga 0.941 0.387 0.197
Hf 0.059 0.210 0.802
Hf 0.567 0.413 0.214
Hf 0.937 0.797 0.211
Hf 0.432 0.581 0.787
Hf 0.558 0.800 0.597
Hf 0.559 0.802 0.210
Ga 0.441 0.197 0.387
Hf 0.437 0.211 0.797
Hf 0.067 0.214 0.413
Hf 0.932 0.787 0.581
Mo 0.747 0.777 0.889
Mo 0.255 0.224 0.113
Mo 0.750 0.115 0.892
Mo 0.250 0.892 0.115
Mo 0.755 0.113 0.224
Mo 0.247 0.889 0.777
Mo 0.504 0.001 0.002
Mo 0.004 0.002 0.001
Energy 68.33 meV per atom.

O17: a 8.210, b 8.537, c 8.537, α 59.2, β 90.0, γ 90.0
Hf 0.000 0.553 0.900
Hf 0.500 0.470 0.072
Hf 0.000 0.900 0.553
Hf 0.500 0.072 0.470
Hf 0.500 0.449 0.449
Hf 0.000 0.541 0.541
Hf 0.814 0.591 0.198
Hf 0.690 0.413 0.793
Hf 0.814 0.198 0.591
Hf 0.310 0.413 0.793
Hf 0.690 0.793 0.413
Hf 0.186 0.591 0.198
Ga 0.299 0.808 0.808
Hf 0.310 0.793 0.413
Hf 0.189 0.204 0.204
Hf 0.186 0.198 0.591
Hf 0.811 0.204 0.204
Ga 0.701 0.808 0.808
Mo 0.500 0.777 0.106
Mo 0.000 0.227 0.889
Mo 0.500 0.106 0.777
Mo 0.000 0.889 0.227
Mo 0.500 0.111 0.111
Mo 0.000 0.893 0.893
Mo 0.250 0.001 0.001
Mo 0.750 0.001 0.001
Energy 69.86 meV per atom.

## Every temperature

Canonical Monte Carlo (mchammer), cooling 16 boxes of 4×4×6 cells with 1728 shared sites, for about 140 kept sweeps at each temperature. Energies are from the lowest ordering in DFT, and ± is the standard error over the boxes. Vibrations are left out. The random limit has 48.60 meV per atom (± 1.63 over refits, for its height over the lowest ordering's fitted energy), and an entropy of 0.2415 k per atom, from which the rest is integrated. Its error grows on cooling, and can take it below zero
| T (K) | Energy (meV/atom) | Heat capacity (k per shared site) | Entropy (k/atom) | Free energy (meV/atom) |
| --- | --- | --- | --- | --- |
| 40000 | 46.38 ± 0.05 | 0.001 ± 0.000 | 0.2412 | −784.94 |
| 16000 | 42.63 ± 0.08 | 0.006 ± 0.000 | 0.2393 | −287.28 |
| 9000 | 37.13 ± 0.08 | 0.023 ± 0.001 | 0.2337 | −144.15 |
| 6000 | 30.08 ± 0.07 | 0.054 ± 0.003 | 0.2224 | −84.89 |
| 4000 | 20.32 ± 0.06 | 0.112 ± 0.005 | 0.1988 | −48.20 |
| 3000 | 13.31 ± 0.04 | 0.105 ± 0.005 | 0.1750 | −31.94 |
| 2400 | 9.46 ± 0.05 | 0.098 ± 0.003 | 0.1583 | −23.28 |
| 2000 | 7.48 ± 0.04 | 0.068 ± 0.002 | 0.1478 | −17.99 |
| 1700 | 6.40 ± 0.02 | 0.052 ± 0.003 | 0.1409 | −14.25 |
| 1450 | 5.74 ± 0.01 | 0.041 ± 0.002 | 0.1360 | −11.26 |
| 1200 | 5.17 ± 0.01 | 0.035 ± 0.001 | 0.1310 | −8.38 |
| 1050 | 4.83 ± 0.01 | 0.035 ± 0.002 | 0.1275 | −6.71 |
| 900 | 4.49 ± 0.01 | 0.038 ± 0.002 | 0.1234 | −5.08 |
| 780 | 4.19 ± 0.01 | 0.047 ± 0.002 | 0.1192 | −3.83 |
| 680 | 3.84 ± 0.01 | 0.053 ± 0.002 | 0.1137 | −2.82 |
| 600 | 3.56 ± 0.01 | 0.061 ± 0.002 | 0.1087 | −2.05 |
| 575 | 3.46 ± 0.01 | 0.063 ± 0.002 | 0.1066 | −1.82 |
| 553 | 3.38 ± 0.01 | 0.069 ± 0.002 | 0.1049 | −1.62 |
| 531 | 3.28 ± 0.01 | 0.072 ± 0.003 | 0.1028 | −1.43 |
| 520 | 3.24 ± 0.01 | 0.075 ± 0.002 | 0.1019 | −1.33 |
| 509 | 3.17 ± 0.01 | 0.072 ± 0.002 | 0.1004 | −1.23 |
| 487 | 3.07 ± 0.01 | 0.078 ± 0.002 | 0.0981 | −1.04 |
| 465 | 2.96 ± 0.01 | 0.084 ± 0.002 | 0.0954 | −0.86 |
| 450 | 2.89 ± 0.01 | 0.092 ± 0.003 | 0.0936 | −0.74 |
| 420 | 2.72 ± 0.01 | 0.109 ± 0.004 | 0.0890 | −0.50 |
| 398 | 2.56 ± 0.01 | 0.127 ± 0.009 | 0.0846 | −0.34 |
| 390 | 2.44 ± 0.02 | 0.148 ± 0.016 | 0.0810 | −0.28 |
| 376 | 2.25 ± 0.07 | 0.182 ± 0.024 | 0.0752 | −0.19 |
| 354 | 1.71 ± 0.14 | 0.319 ± 0.069 | 0.0580 | −0.06 |
| 340 | 0.94 ± 0.16 | 0.298 ± 0.081 | 0.0322 | 0.00 |
| 300 | 0.40 ± 0.13 | 0.081 ± 0.031 | 0.0127 | 0.07 |
| 260 | 0.24 ± 0.09 | 0.017 ± 0.005 | 0.0057 | 0.11 |
| 225 | 0.15 ± 0.07 | 0.004 ± 0.002 | 0.0015 | 0.12 |
| 195 | 0.10 ± 0.06 | 0.007 ± 0.004 | −0.0009 | 0.12 |
| 170 | 0.07 ± 0.05 | 0.002 ± 0.001 | −0.0033 | 0.12 |
| 145 | 0.07 ± 0.05 | 0.001 ± 0.001 | −0.0035 | 0.11 |
| 125 | 0.06 ± 0.05 | 0.000 ± 0.000 | −0.0038 | 0.10 |
| 105 | 0.06 ± 0.05 | 0.001 ± 0.001 | −0.0038 | 0.10 |
| 90 | 0.06 ± 0.05 | 0.002 ± 0.002 | −0.0042 | 0.09 |
| 75 | 0.06 ± 0.05 | 0.002 ± 0.002 | −0.0046 | 0.08 |
| 62 | 0.05 ± 0.05 | 0.000 ± 0.000 | −0.0057 | 0.08 |
| 50 | 0.05 ± 0.05 | 0.000 ± 0.000 | −0.0055 | 0.07 |
| 40 | 0.05 ± 0.05 | 0.003 ± 0.003 | −0.0057 | 0.07 |

Order of Ga/Hf in those boxes. α is the Warren–Cowley parameter of a shell, with its number of neighbours: negative where unlike neighbours are commoner than by chance. The strongest wave's share of the occupations' variance, and the correlation beyond a quarter of the box along each axis (a root mean square), are near 0 without long-range order. Both leave out the order that comes from each element's preference for kinds of site, which the next table has, so they are also 0 in a crystal that is fully ordered in that way
| T (K) | α at 3.07 Å (0.667) | α at 3.11 Å (0.667) | α at 3.16 Å (2.67) | α at 3.16 Å (1.33) | α at 3.17 Å (2.67) | Strongest wave | Far along a | Far along b | Far along c |
| --- | --- | --- | --- | --- | --- | --- | --- | --- | --- |
| 40000 | −0.111 | 0.045 | −0.033 | 0.054 | −0.030 | 0.033 | 0.03 | 0.03 | 0.03 |
| 16000 | −0.279 | 0.130 | −0.085 | 0.139 | −0.082 | 0.033 | 0.02 | 0.03 | 0.02 |
| 9000 | −0.534 | 0.266 | −0.174 | 0.275 | −0.165 | 0.034 | 0.03 | 0.03 | 0.03 |
| 6000 | −0.798 | 0.430 | −0.282 | 0.445 | −0.277 | 0.034 | 0.03 | 0.03 | 0.03 |
| 4000 | −1.158 | 0.664 | −0.445 | 0.671 | −0.441 | 0.034 | 0.03 | 0.03 | 0.03 |
| 3000 | −1.393 | 0.834 | −0.568 | 0.836 | −0.564 | 0.034 | 0.03 | 0.03 | 0.03 |
| 2400 | −1.522 | 0.920 | −0.631 | 0.921 | −0.628 | 0.035 | 0.03 | 0.04 | 0.03 |
| 2000 | −1.588 | 0.967 | −0.664 | 0.967 | −0.663 | 0.034 | 0.04 | 0.03 | 0.03 |
| 1700 | −1.641 | 0.986 | −0.678 | 0.986 | −0.677 | 0.036 | 0.04 | 0.04 | 0.04 |
| 1450 | −1.680 | 0.994 | −0.684 | 0.994 | −0.683 | 0.035 | 0.04 | 0.04 | 0.04 |
| 1200 | −1.723 | 0.999 | −0.687 | 0.999 | −0.687 | 0.035 | 0.04 | 0.04 | 0.04 |
| 1050 | −1.748 | 1.000 | −0.687 | 1.000 | −0.687 | 0.037 | 0.04 | 0.04 | 0.04 |
| 900 | −1.781 | 1.000 | −0.687 | 1.000 | −0.687 | 0.038 | 0.04 | 0.04 | 0.04 |
| 780 | −1.804 | 1.000 | −0.687 | 1.000 | −0.687 | 0.039 | 0.04 | 0.04 | 0.04 |
| 680 | −1.831 | 1.000 | −0.688 | 1.000 | −0.688 | 0.041 | 0.04 | 0.04 | 0.04 |
| 600 | −1.852 | 1.000 | −0.688 | 1.000 | −0.688 | 0.044 | 0.04 | 0.05 | 0.04 |
| 575 | −1.863 | 1.000 | −0.688 | 1.000 | −0.688 | 0.044 | 0.05 | 0.05 | 0.04 |
| 553 | −1.865 | 1.000 | −0.688 | 1.000 | −0.688 | 0.046 | 0.05 | 0.05 | 0.05 |
| 531 | −1.871 | 1.000 | −0.688 | 1.000 | −0.688 | 0.047 | 0.05 | 0.05 | 0.05 |
| 520 | −1.876 | 1.000 | −0.688 | 1.000 | −0.688 | 0.048 | 0.05 | 0.05 | 0.05 |
| 509 | −1.882 | 1.000 | −0.688 | 1.000 | −0.688 | 0.048 | 0.05 | 0.05 | 0.05 |
| 487 | −1.886 | 1.000 | −0.688 | 1.000 | −0.688 | 0.050 | 0.05 | 0.05 | 0.05 |
| 465 | −1.895 | 1.000 | −0.688 | 1.000 | −0.688 | 0.052 | 0.06 | 0.06 | 0.05 |
| 450 | −1.899 | 1.000 | −0.688 | 1.000 | −0.688 | 0.054 | 0.06 | 0.06 | 0.05 |
| 420 | −1.915 | 1.000 | −0.688 | 1.000 | −0.688 | 0.061 | 0.07 | 0.07 | 0.05 |
| 398 | −1.930 | 1.000 | −0.688 | 1.000 | −0.688 | 0.068 | 0.08 | 0.07 | 0.06 |
| 390 | −1.947 | 1.000 | −0.688 | 1.000 | −0.688 | 0.081 | 0.10 | 0.09 | 0.07 |
| 376 | −1.979 | 1.000 | −0.688 | 1.000 | −0.688 | 0.117 | 0.14 | 0.13 | 0.10 |
| 354 | −2.072 | 1.000 | −0.688 | 1.000 | −0.688 | 0.248 | 0.28 | 0.27 | 0.24 |
| 340 | −2.221 | 1.000 | −0.688 | 1.000 | −0.688 | 0.505 | 0.51 | 0.52 | 0.50 |
| 300 | −2.299 | 1.000 | −0.688 | 1.000 | −0.688 | 0.621 | 0.63 | 0.64 | 0.63 |
| 260 | −2.326 | 1.000 | −0.688 | 1.000 | −0.688 | 0.671 | 0.67 | 0.68 | 0.68 |
| 225 | −2.335 | 1.000 | −0.688 | 1.000 | −0.688 | 0.692 | 0.69 | 0.69 | 0.70 |
| 195 | −2.339 | 1.000 | −0.688 | 1.000 | −0.688 | 0.707 | 0.70 | 0.71 | 0.72 |
| 170 | −2.339 | 1.000 | −0.688 | 1.000 | −0.688 | 0.713 | 0.71 | 0.71 | 0.73 |
| 145 | −2.339 | 1.000 | −0.688 | 1.000 | −0.688 | 0.714 | 0.71 | 0.71 | 0.74 |
| 125 | −2.341 | 1.000 | −0.688 | 1.000 | −0.688 | 0.714 | 0.71 | 0.71 | 0.73 |
| 105 | −2.342 | 1.000 | −0.688 | 1.000 | −0.688 | 0.716 | 0.71 | 0.72 | 0.74 |
| 90 | −2.342 | 1.000 | −0.688 | 1.000 | −0.688 | 0.717 | 0.71 | 0.72 | 0.74 |
| 75 | −2.343 | 1.000 | −0.688 | 1.000 | −0.688 | 0.718 | 0.71 | 0.72 | 0.74 |
| 62 | −2.343 | 1.000 | −0.688 | 1.000 | −0.688 | 0.719 | 0.71 | 0.72 | 0.74 |
| 50 | −2.343 | 1.000 | −0.688 | 1.000 | −0.688 | 0.719 | 0.71 | 0.72 | 0.74 |
| 40 | −2.343 | 1.000 | −0.688 | 1.000 | −0.688 | 0.719 | 0.71 | 0.72 | 0.74 |

The three sizes side by side, as 2×2×2 / 4×4×4 / 4×4×6 cells, with about 2667 / 241 / 140 kept sweeps at each temperature. A larger box whose energy stays above a smaller one's may have fallen out of equilibrium, and its entropy is then too high
| T (K) | Energy (meV/atom) | Heat capacity (k per shared site) | Strongest wave of Ga/Hf |
| --- | --- | --- | --- |
| 40000 | 46.13 / 46.35 / 46.38 | 0.00 / 0.00 / 0.00 | 0.19 / 0.05 / 0.03 |
| 16000 | 42.40 / 42.75 / 42.63 | 0.01 / 0.01 / 0.01 | 0.19 / 0.05 / 0.03 |
| 9000 | 36.93 / 37.09 / 37.13 | 0.03 / 0.02 / 0.02 | 0.19 / 0.05 / 0.03 |
| 6000 | 29.87 / 30.09 / 30.08 | 0.06 / 0.06 / 0.05 | 0.19 / 0.05 / 0.03 |
| 4000 | 20.11 / 20.34 / 20.32 | 0.11 / 0.10 / 0.11 | 0.19 / 0.05 / 0.03 |
| 3000 | 13.32 / 13.47 / 13.31 | 0.12 / 0.12 / 0.11 | 0.19 / 0.05 / 0.03 |
| 2400 | 9.48 / 9.47 / 9.46 | 0.10 / 0.09 / 0.10 | 0.19 / 0.05 / 0.03 |
| 2000 | 7.49 / 7.49 / 7.48 | 0.07 / 0.07 / 0.07 | 0.19 / 0.05 / 0.03 |
| 1700 | 6.36 / 6.36 / 6.40 | 0.05 / 0.05 / 0.05 | 0.20 / 0.05 / 0.04 |
| 1450 | 5.74 / 5.74 / 5.74 | 0.04 / 0.04 / 0.04 | 0.19 / 0.05 / 0.04 |
| 1200 | 5.19 / 5.18 / 5.17 | 0.04 / 0.04 / 0.04 | 0.20 / 0.05 / 0.04 |
| 1050 | 4.84 / 4.85 / 4.83 | 0.04 / 0.04 / 0.04 | 0.20 / 0.05 / 0.04 |
| 900 | 4.53 / 4.50 / 4.49 | 0.04 / 0.04 / 0.04 | 0.21 / 0.05 / 0.04 |
| 780 | 4.19 / 4.15 / 4.19 | 0.05 / 0.05 / 0.05 | 0.21 / 0.06 / 0.04 |
| 680 | 3.85 / 3.83 / 3.84 | 0.06 / 0.06 / 0.05 | 0.22 / 0.06 / 0.04 |
| 600 | 3.57 / 3.56 / 3.56 | 0.08 / 0.06 / 0.06 | 0.24 / 0.06 / 0.04 |
| 575 | 3.41 / 3.46 / 3.46 | 0.10 / 0.06 / 0.06 | 0.25 / 0.06 / 0.04 |
| 553 | 3.28 / 3.37 / 3.38 | 0.11 / 0.07 / 0.07 | 0.26 / 0.06 / 0.05 |
| 531 | 3.09 / 3.27 / 3.28 | 0.15 / 0.07 / 0.07 | 0.28 / 0.06 / 0.05 |
| 520 | 2.98 / 3.22 / 3.24 | 0.15 / 0.08 / 0.07 | 0.29 / 0.07 / 0.05 |
| 509 | 2.87 / 3.18 / 3.17 | 0.19 / 0.08 / 0.07 | 0.30 / 0.07 / 0.05 |
| 487 | 2.72 / 3.08 / 3.07 | 0.22 / 0.08 / 0.08 | 0.32 / 0.07 / 0.05 |
| 465 | 2.30 / 2.97 / 2.96 | 0.30 / 0.09 / 0.08 | 0.38 / 0.07 / 0.05 |
| 450 | 1.79 / 2.88 / 2.89 | 0.38 / 0.10 / 0.09 | 0.46 / 0.07 / 0.05 |
| 420 | 1.09 / 2.69 / 2.72 | 0.35 / 0.11 / 0.11 | 0.57 / 0.08 / 0.06 |
| 398 | 0.76 / 2.53 / 2.56 | 0.32 / 0.16 / 0.13 | 0.62 / 0.10 / 0.07 |
| 390 | 0.62 / 2.43 / 2.44 | 0.25 / 0.19 / 0.15 | 0.64 / 0.11 / 0.08 |
| 376 | 0.43 / 2.05 / 2.25 | 0.19 / 0.38 / 0.18 | 0.68 / 0.20 / 0.12 |
| 354 | 0.20 / 1.41 / 1.71 | 0.09 / 0.37 / 0.32 | 0.72 / 0.37 / 0.25 |
| 340 | 0.10 / 0.72 / 0.94 | 0.05 / 0.42 / 0.30 | 0.73 / 0.57 / 0.51 |
| 300 | 0.04 / 0.11 / 0.40 | 0.02 / 0.09 / 0.08 | 0.74 / 0.73 / 0.62 |
| 260 | 0.01 / 0.03 / 0.24 | 0.00 / 0.01 / 0.02 | 0.75 / 0.75 / 0.67 |
| 225 | 0.00 / 0.02 / 0.15 | 0.00 / 0.01 / 0.00 | 0.75 / 0.75 / 0.69 |
| 195 | 0.00 / 0.00 / 0.10 | 0.00 / 0.00 / 0.01 | 0.75 / 0.75 / 0.71 |
| 170 | 0.00 / 0.00 / 0.07 | 0.00 / 0.00 / 0.00 | 0.75 / 0.75 / 0.71 |
| 145 | 0.00 / 0.00 / 0.07 | 0.00 / 0.00 / 0.00 | 0.75 / 0.75 / 0.71 |
| 125 | 0.00 / 0.00 / 0.06 | 0.00 / 0.00 / 0.00 | 0.75 / 0.75 / 0.71 |
| 105 | 0.00 / 0.00 / 0.06 | 0.00 / 0.00 / 0.00 | 0.75 / 0.75 / 0.72 |
| 90 | 0.00 / 0.00 / 0.06 | 0.00 / 0.00 / 0.00 | 0.75 / 0.75 / 0.72 |
| 75 | 0.00 / 0.00 / 0.06 | 0.00 / 0.00 / 0.00 | 0.75 / 0.75 / 0.72 |
| 62 | 0.00 / 0.00 / 0.05 | 0.00 / 0.00 / 0.00 | 0.75 / 0.75 / 0.72 |
| 50 | 0.00 / 0.00 / 0.05 | 0.00 / 0.00 / 0.00 | 0.75 / 0.75 / 0.72 |
| 40 | 0.00 / 0.00 / 0.05 | 0.00 / 0.00 / 0.00 | 0.75 / 0.75 / 0.72 |
